# Inelastic neutron scattering: ScTl8FeBr12Cl2, polymorph S921

The nominal charges in ScTl8FeBr12Cl2 are Sc +3, Tl +1, Fe +3, Br -1 and Cl -1.

Inelastic neutron scattering of polymorph S921: peaks of a powder's coherent one-phonon spectrum at 20 K, from the learned potential's phonons, averaged over Q from 2 to 10 1/Å
A peak is a bin, 0.51 meV wide, that stands over three combined standard errors above the dip between it and any higher one. The search starts after the first bin that lies wholly above 0.1 THz, and at most the ten highest are listed.
| Energy (meV) | THz | S (fm² per meV and atom) | Standard error of S over ten batches of directions |
| --- | --- | --- | --- |
| 2.3 | 0.55 | 0.9501 | ±0.0337 |
| 3.8 | 0.92 | 0.9104 | ±0.0150 |
| 7.3 | 1.77 | 0.3992 | ±0.0055 |
| 10.9 | 2.63 | 0.1986 | ±0.0034 |
| 11.9 | 2.87 | 0.2327 | ±0.0056 |
| 14.4 | 3.48 | 0.1996 | ±0.0026 |
| 15.4 | 3.73 | 0.3471 | ±0.0038 |
| 16.4 | 3.97 | 0.2638 | ±0.0081 |
| 18.4 | 4.46 | 0.1951 | ±0.0046 |
| 30.6 | 7.39 | 0.1826 | ±0.0024 |

Limits and warnings
The bars cover the sampling alone. Incoherent scattering, absorption, scattering by several phonons and the modes' widths are left out, as is which Q and E an instrument can reach.
With the force constants interpolated between the supercell's own wave vectors, S921 has imaginary modes down to 0.06i THz, which are left out of any sum that meets them. At q = (−1/13, −1/13, −1/13) in the conventional cell's reciprocal axes, interpolation gives 0.06i THz, and a supercell that holds that wave vector gives 0.14 THz. So that mode is an artefact of the interpolation.
In S921 58% of the rms force at 600 K isn't harmonic, so its values at that temperature and above are rough.
For Tl in S921 48% of the rms force isn't harmonic at 300 K, so that element's motion is rough from there.
No separate long-range electric term is added to the phonons, so the splitting of longitudinal from transverse optical modes is missing at Γ and rough near it.
The potential has no spins, and magnetic scattering is left out.

Wall time and hardware
The phonons, the pair distributions and the neutron spectra together, in the learned potential, for S921 (24 atoms in the cell): 8 s on one H100 and 20 CPU cores, both shared with up to five other calculations.
